# Phonons of GaCu3 in DFT: LiCrGaCuCl6

Calculated with VASP (r²SCAN+rVV10) and phonopy.

## The displacements

| Run | Atom | Displacement (Å) | Energy above the undisplaced cell (meV) | Restoring force over displacement (eV/Å²) | Electronic steps |
| --- | --- | --- | --- | --- | --- |
| 1 | Ga 1 | −0.0154 −0.0063 −0.0111 | 1.38 | 7.457 | 55 |
| 2 | Cu 25 | −0.0154 −0.0063 −0.0111 | 0.95 | 6.312 | 49 |
| 3 | Cu 49 | −0.0155 0.0126 0.0000 | 1.24 | 6.817 | 54 |
| 4 | Cu 49 | 0.0000 −0.0098 −0.0174 | 1.02 | 6.012 | 42 |
| 5 | Ga 1 | 0.0154 0.0063 0.0111 | 1.75 | 7.655 | 41 |
| 6 | Cu 25 | 0.0154 0.0063 0.0111 | 1.62 | 6.321 | 44 |
| 7 | Cu 49 | 0.0155 −0.0126 0.0000 | 1.49 | 6.825 | 39 |
| 8 | Cu 49 | 0.0000 0.0098 0.0174 | 1.18 | 5.947 | 41 |

## The run that the report quotes

```
DAV:  49    -0.103389618799E+04    0.19439E-03   -0.12341E-04 15672   0.714E-02    0.225E-01
DAV:  50    -0.103389599488E+04    0.19311E-03   -0.11810E-04 19064   0.337E-02    0.649E-02
DAV:  51    -0.103389596076E+04    0.34113E-04   -0.11005E-05 11392   0.132E-02    0.567E-02
DAV:  52    -0.103389602587E+04   -0.65108E-04   -0.68924E-06  9160   0.949E-03    0.666E-02
DAV:  53    -0.103389600586E+04    0.20013E-04   -0.46739E-06  7784   0.134E-02    0.506E-02
DAV:  54    -0.103389595869E+04    0.47165E-04   -0.10359E-05 10864   0.168E-02    0.354E-02
DAV:  55    -0.103389596140E+04   -0.27090E-05   -0.59433E-06  8400   0.821E-03
   1 F= -.10338960E+04 E0= -.10338214E+04  d E =-.149125E+00
```

```
  FREE ENERGIE OF THE ION-ELECTRON SYSTEM (eV)
  ---------------------------------------------------
  free  energy   TOTEN  =     -1033.89596140 eV

  energy  without entropy=    -1033.74683668  energy(sigma->0) =    -1033.82139904
 POSITION                                       TOTAL-FORCE (eV/Angst)
 -----------------------------------------------------------------------------------
      0.00000      7.63350     -1.51720         0.003192     -0.014218     -0.025441
     -4.17124      7.63350     -1.51720        -0.000204     -0.000098     -0.027308
     -8.34248      7.63350     -1.51720        -0.000505     -0.000066     -0.027536
      0.00000     -2.54450     -6.03377         0.000572      0.000886     -0.026514
     -4.17124     -2.54450     -6.03377        -0.000263     -0.000180     -0.027463
     -8.34248     -2.54450     -6.03377        -0.000560     -0.000131     -0.027624
      0.00000      2.54450     -1.51720         0.003017     -0.012083     -0.025581
     -4.17124      2.54450     -1.51720        -0.000477      0.000007     -0.027333
     -8.34248      2.54450     -1.51720        -0.000220      0.000003     -0.027545
      0.00000      2.54450     -6.03377         0.000560     -0.000488     -0.027025
     -4.17124      2.54450     -6.03377        -0.000093      0.000199     -0.027422
     -8.34248      2.54450     -6.03377        -0.000712      0.000169     -0.027493
     -2.08562     -0.00000     -2.99938        -0.030836      0.001304      0.006300
     -6.25686     -0.00000     -2.99938        -0.000519     -0.000006      0.027868
    -10.42811     -0.00000     -2.99938        -0.008304      0.001133      0.035679
     -2.08562      0.00000     -7.51596        -0.000177     -0.000201      0.027868
     -6.25686      0.00000     -7.51596        -0.000429     -0.000108      0.027758
    -10.42811      0.00000     -7.51596        -0.000389     -0.000225      0.027401
     -2.08562      5.08900     -2.99938         0.000491      0.000016      0.027477
     -6.25686      5.08900     -2.99938        -0.000549     -0.000076      0.027930
    -10.42811      5.08900     -2.99938        -0.000131      0.000007      0.027709
     -2.08562      5.08900     -7.51596        -0.000306      0.000134      0.028498
     -6.25686      5.08900     -7.51596         0.000011      0.000025      0.028035
    -10.42811      5.08900     -7.51596        -0.001257      0.000139      0.025670
      0.00000     -1.27678     -3.78345         0.002183      0.001164     -0.023729
     -4.17124     -1.27678     -3.78345         0.000289      0.010749     -0.007044
     -8.34248     -1.27678     -3.78345        -0.000705      0.010351     -0.007241
      0.00000     -1.27678     -8.30003         0.000789      0.009661     -0.008329
     -4.17124     -1.27678     -8.30003        -0.000135      0.010426     -0.007228
     -8.34248     -1.27678     -8.30003        -0.000428      0.010435     -0.007392
      0.00000      3.81222     -3.78345         0.000098      0.010360     -0.007846
     -4.17124      3.81222     -3.78345        -0.000375      0.010688     -0.007407
     -8.34248      3.81222     -3.78345        -0.000559      0.010294     -0.006996
      0.00000      3.81222     -8.30003         0.002717      0.017578     -0.017545
     -4.17124      3.81222     -8.30003        -0.000146      0.010370     -0.007436
     -8.34248      3.81222     -8.30003        -0.000580      0.010571     -0.007112
      0.00000      6.36579     -3.78345         0.000130     -0.010870     -0.008071
     -4.17124      6.36579     -3.78345        -0.000584     -0.010789     -0.008026
     -8.34248      6.36579     -3.78345        -0.000370     -0.010434     -0.007595
      0.00000     -3.81222     -8.30003         0.002659     -0.022105     -0.026829
     -4.17124     -3.81222     -8.30003        -0.000236     -0.010296     -0.007782
     -8.34248     -3.81222     -8.30003        -0.000472     -0.010456     -0.007443
      0.00000      1.27678     -3.78345         0.002087     -0.005131     -0.014594
     -4.17124      1.27678     -3.78345         0.000104     -0.010556     -0.007290
     -8.34248      1.27678     -3.78345        -0.000467     -0.010127     -0.007529
      0.00000      1.27678     -8.30003         0.000809     -0.010582     -0.008072
     -4.17124      1.27678     -8.30003         0.000028     -0.010280     -0.007557
     -8.34248      1.27678     -8.30003        -0.000575     -0.010345     -0.007753
     -2.08562      8.91029     -0.73313        -0.019958     -0.021813      0.017416
     -6.25686      8.91029     -0.73313        -0.000713     -0.010643      0.007270
    -10.42811      8.91029     -0.73313        -0.020107      0.002606      0.001816
     -2.08562     -1.26772     -5.24971        -0.000838     -0.010874      0.006472
     -6.25686     -1.26772     -5.24971         0.000211     -0.010472      0.007294
    -10.42811     -1.26772     -5.24971        -0.000406     -0.010831      0.006476
     -2.08562      3.82129     -0.73313         0.000143     -0.011274      0.007355
     -6.25686      3.82129     -0.73313        -0.000006     -0.010124      0.007436
    -10.42811      3.82129     -0.73313        -0.001049     -0.010994      0.007466
     -2.08562      3.82129     -5.24971         0.000042     -0.010419      0.007321
     -6.25686      3.82129     -5.24971        -0.000451     -0.010235      0.007257
    -10.42811      3.82129     -5.24971        -0.000055     -0.010436      0.007862
     -2.08562      6.35672     -0.73313        -0.000240      0.010112      0.007787
     -6.25686      6.35672     -0.73313        -0.000005      0.010045      0.007905
    -10.42811      6.35672     -0.73313        -0.000692      0.009845      0.007862
     -2.08562      6.35672     -5.24971         0.000178      0.010327      0.007445
     -6.25686      6.35672     -5.24971        -0.000421      0.010017      0.007584
    -10.42811      6.35672     -5.24971        -0.000231      0.010364      0.007988
     -2.08562      1.26772     -0.73313        -0.008762      0.016549      0.013130
     -6.25686      1.26772     -0.73313        -0.000717      0.010224      0.007758
    -10.42811      1.26772     -0.73313        -0.029835     -0.007131     -0.001803
     -2.08562      1.26772     -5.24971        -0.000803      0.010659      0.007008
     -6.25686      1.26772     -5.24971         0.000191      0.010381      0.007839
    -10.42811      1.26772     -5.24971        -0.000435      0.010591      0.006982
     -0.01540     -0.00626     -1.51202         0.126086      0.052261      0.048860
     -4.17124      0.00000     -1.50090         0.006511      0.000064     -0.014709
     -8.34248      0.00000     -1.50090        -0.008841      0.000049     -0.014875
      0.00000      0.00000     -6.01748         0.000353     -0.000228     -0.018800
     -4.17124      0.00000     -6.01748         0.008069     -0.000044     -0.014491
     -8.34248      0.00000     -6.01748        -0.008163     -0.000037     -0.014462
      0.00000      5.08900     -1.50090         0.000900     -0.000653     -0.016558
     -4.17124      5.08900     -1.50090         0.007389     -0.000183     -0.014345
     -8.34248      5.08900     -1.50090        -0.008248     -0.000161     -0.014174
      0.00000      5.08900     -6.01748         0.000355     -0.000235     -0.018774
     -4.17124      5.08900     -6.01748         0.007711     -0.000059     -0.014958
     -8.34248      5.08900     -6.01748        -0.007806     -0.000053     -0.013979
     -2.08562      7.63350     -3.01568        -0.010669     -0.003857      0.012797
     -6.25686      7.63350     -3.01568        -0.000298      0.000411      0.017345
    -10.42811      7.63350     -3.01568         0.008092      0.000073      0.015405
     -2.08562     -2.54450     -7.53226        -0.007677     -0.000784      0.013954
     -6.25686     -2.54450     -7.53226         0.000117     -0.000156      0.016923
    -10.42811     -2.54450     -7.53226         0.006664     -0.000946      0.012872
     -2.08562      2.54450     -3.01568        -0.009062      0.002291      0.014073
     -6.25686      2.54450     -3.01568        -0.000283     -0.000555      0.016802
    -10.42811      2.54450     -3.01568         0.006498     -0.001621      0.016667
     -2.08562      2.54450     -7.53226        -0.007771      0.000448      0.014762
     -6.25686      2.54450     -7.53226         0.000126      0.000064      0.017036
    -10.42811      2.54450     -7.53226         0.006734      0.000617      0.013644
 -----------------------------------------------------------------------------------
    total drift:                                0.008238      0.002716     -0.008227
```

## Frequencies at the wave vectors that the supercell holds, in THz

(0.333, 0.000, 0.000): 1.76 1.85 2.93 3.10 3.62 3.65 3.72 3.88 3.88 3.99 3.99 4.50 4.83 4.96 4.98 5.02 5.08 6.59 6.69 6.76 6.88 6.94 6.95 7.20

(0.000, 0.500, 0.000): 2.16 2.25 2.52 2.56 3.52 3.62 3.96 3.97 4.06 4.33 4.67 4.67 4.99 4.99 5.30 5.33 5.62 5.77 6.52 6.52 6.86 6.88 7.06 7.29

(0.000, 0.250, 0.500): 2.51 2.51 2.52 2.52 3.95 3.95 4.20 4.20 4.39 4.39 4.92 4.92 5.11 5.11 5.42 5.42 5.75 5.75 5.88 5.88 6.32 6.32 6.88 6.88

(0.333, 0.500, 0.000): 2.86 2.96 3.20 3.31 3.68 3.87 3.90 3.94 3.94 4.02 4.33 4.53 4.69 4.74 4.84 5.08 5.44 5.62 6.47 6.63 7.01 7.07 7.31 7.46

(−0.333, −0.250, 0.500): 3.03 3.03 3.38 3.38 3.72 3.72 3.96 3.96 4.21 4.21 4.60 4.60 4.86 4.86 5.28 5.28 5.57 5.57 6.47 6.47 6.61 6.61 6.64 6.64
